# A search for the easiest hydrolysis for S1: Cs2SrRhCl7

Its self-consistent runs, the preliminary ones and those for corrections included. Energies and band edges depend on the cutoff and k-points, and different programs and functionals share no zero
| Program | Functional | Cutoff (eV) | Cell | Å³/atom | k-points | Energy (eV) | Pressure (GPa) | Largest force (eV/Å) |
| --- | --- | --- | --- | --- | --- | --- | --- | --- |
| VASP | r2scan+rvv10 (spin) | 500 | Cs6Rh4Cl18 | 29.242 | 3 | −397.19080 |  | 0.3957 |
| VASP | r2scan+rvv10 | 600 | Cs6Rh4Cl18 | 27.914 | 3 | −397.41655 | 0.009 | 0.0107 |
| VASP | r2scan+rvv10 | 600 | Cs6Rh4Cl18 | 27.914 | 10 | −397.41711 | 0.053 | 0.0110 |
| VASP | r2scan+rvv10 (spin) | 500 | Sr8Cs4Cl20 | 29.747 | 5 | −465.35392 |  | 0.0414 |
| VASP | r2scan+rvv10 | 600 | Sr8Cs4Cl20 | 28.901 | 3 | −465.44732 | 0.005 | 0.0069 |
| VASP | r2scan+rvv10 | 600 | Sr8Cs4Cl20 | 28.901 | 11 | −465.45145 | 0.061 | 0.0065 |
| VASP | r2scan+rvv10 | 600 | O1H2 | 650.000 | 1 | −15.06425 | −0.002 | 0.0013 |
| VASP | r2scan+rvv10 | 600 | O1H2 | 650.000 | 1 | −15.06427 | −0.002 | 0.0012 |
| VASP | r2scan+rvv10 | 600 | Cl1H1 | 975.000 | 1 | −10.09777 | −0.000 | 0.0006 |
| VASP | r2scan+rvv10 | 600 | Cl1H1 | 975.000 | 1 | −10.09772 | −0.000 | 0.0006 |
| VASP | r2scan+rvv10 (spin) | 500 | Cs1Cl1 | 35.569 | 10 | −36.63192 |  | 0.0000 |
| VASP | r2scan+rvv10 | 600 | Cs1Cl1 | 34.076 | 8 | −36.64031 | 0.041 | 0.0000 |
| VASP | r2scan+rvv10 | 600 | Cs1Cl1 | 34.076 | 20 | −36.64027 | 0.075 | 0.0000 |
| VASP | r2scan+rvv10 (spin) | 500 | Rh4H12O12 | 7.419 | 10 | −231.62718 |  | 0.2323 |
| VASP | r2scan+rvv10 | 600 | Rh4H12O12 | 7.263 | 8 | −231.71334 | 0.101 | 0.0231 |
| VASP | r2scan+rvv10 | 600 | Rh4H12O12 | 7.263 | 26 | −231.71592 | 0.097 | 0.0234 |
| VASP | r2scan+rvv10 (spin) | 500 | Cs12Rh4Cl24 | 32.303 | 4 | −616.91311 |  | 0.0448 |
| VASP | r2scan+rvv10 | 600 | Cs12Rh4Cl24 | 31.208 | 3 | −617.08239 | 0.018 | 0.0074 |
| VASP | r2scan+rvv10 | 600 | Cs12Rh4Cl24 | 31.208 | 10 | −617.08356 | 0.064 | 0.0071 |
